# A search for the voltage window for F2-14: K8MnZn2Co2Cu2PtF24

Its self-consistent runs, the preliminary ones and those for corrections included. Energies and band edges depend on the program, functional, cutoff and k-points. Identical rows are listed once. VASP's pressures are less well converged than its energies
| Program | Functional | Cutoff (eV) | Cell | Å³/atom | k-points | Energy (eV) | Pressure (GPa) | Largest force (eV/Å) |
| --- | --- | --- | --- | --- | --- | --- | --- | --- |
| VASP | r2scan+rvv10 (spin) | 500 | K1Co1F3 | 13.151 | 10 | −43.27679 |  | 0.0000 |
| VASP | r2scan+rvv10 (spin) | 600 | K1Co1F3 | 12.966 | 10 | −43.31580 | 0.110 | 0.0000 |
| VASP | r2scan+rvv10 | 500 | K1Co1F3 | 12.966 | 19 | −42.18519 |  | 0.0000 |
| VASP | r2scan+rvv10 (spin) | 500 | K1Co1F3 | 12.966 | 19 | −43.28697 |  | 0.0000 |
| VASP | r2scan+rvv10 (spin) | 500 | K2Co2F6 | 12.966 | 11 | −86.41227 |  | 0.0000 |
| VASP | r2scan+rvv10 (spin) | 500 | K2Co2F6 | 12.966 | 24 | −86.58220 |  | 0.0000 |
| VASP | r2scan+rvv10 (spin) | 500 | K2Co2F6 | 12.966 | 24 | −87.21712 |  | 0.0000 |
| VASP | r2scan+rvv10 (spin) | 500 | K1Co1F3 | 12.964 | 24 | −43.54445 |  | 0.0000 |
| VASP | r2scan+rvv10 (spin) | 500 | K1Co1F3 | 12.966 | 14 | −43.29051 |  | 0.0000 |
| VASP | r2scan+rvv10 (spin) | 500 | K1Co1F3 | 12.964 | 24 | −43.33271 |  | 0.0000 |
| VASP | r2scan+rvv10 (spin) | 500 | K1Co1F3 | 12.964 | 23 | −43.28377 |  | 0.0000 |
| VASP | r2scan+rvv10 (spin) | 500 | K1Co1F3 | 12.964 | 23 | −43.34355 |  | 0.0000 |
| VASP | r2scan+rvv10 (spin) | 500 | K2Co2F6 | 12.964 | 13 | −87.30738 |  | 0.0000 |
| VASP | r2scan+rvv10 (spin) | 500 | K2Co2F6 | 12.964 | 13 | −86.59928 |  | 0.0000 |
| VASP | r2scan+rvv10 (spin) | 500 | K2Co2F6 | 12.964 | 13 | −87.53205 |  | 0.0000 |
| VASP | r2scan+rvv10 (spin) | 500 | K2Co2F6 | 12.964 | 13 | −86.62664 |  | 0.0000 |
| VASP | r2scan+rvv10 (spin) | 600 | K2Co2F6 | 12.964 | 28 | −87.57462 | 1.013 | 0.0000 |
| VASP | r2scan+rvv10 (spin) | 500 | K2Co2F6 | 12.964 | 13 | −87.53088 |  | 0.0000 |
| VASP | r2scan+rvv10 (spin) | 500 | K2Co2F6 | 12.964 | 24 | −87.40483 |  | 0.0000 |
| VASP | r2scan+rvv10 (spin) | 500 | K2Co2F6 | 12.964 | 28 | −87.46704 |  | 0.0000 |
| VASP | r2scan+rvv10 (spin) | 500 | K2Cu2F6 | 12.966 | 12 | −78.43372 |  | 0.1520 |
| VASP | r2scan+rvv10 (spin) | 600 | K2Cu2F6 | 12.977 | 12 | −78.40214 | −0.132 | 0.0079 |
| VASP | r2scan+rvv10 (spin) | 600 | K2Cu2F6 | 12.977 | 30 | −78.40343 | −0.019 | 0.0000 |
| VASP | r2scan+rvv10 | 500 | K2Cu2F6 | 12.977 | 18 | −77.98947 |  | 0.1957 |
| VASP | r2scan+rvv10 (spin) | 500 | K2Cu2F6 | 12.977 | 18 | −78.43972 |  | 0.0133 |
| VASP | r2scan+rvv10 (spin) | 500 | K2Cu2F6 | 12.977 | 18 | −78.45923 |  | 0.1911 |
| VASP | r2scan+rvv10 (spin) | 500 | K4Cu4F12 | 12.977 | 15 | −157.07018 |  | 0.0465 |
| VASP | r2scan+rvv10 (spin) | 500 | K2Cu2F6 | 12.977 | 21 | −78.44378 |  | 0.0177 |
| VASP | r2scan+rvv10 (spin) | 500 | K4Cu4F12 | 12.977 | 15 | −156.87811 |  | 0.0592 |
| VASP | r2scan+rvv10 (spin) | 600 | K4Cu4F12 | 12.977 | 16 | −156.98775 | −0.359 | 0.0677 |
| VASP | r2scan+rvv10 (spin) | 500 | K4Mn2F12 | 14.195 | 8 | −153.24599 |  | 0.1020 |
| VASP | r2scan+rvv10 (spin) | 600 | K4Mn2F12 | 13.755 | 6 | −153.27746 | 0.090 | 0.0036 |
| VASP | r2scan+rvv10 | 500 | K4Mn2F12 | 13.755 | 8 | −147.13500 |  | 0.0777 |
| VASP | r2scan+rvv10 (spin) | 500 | K4Mn2F12 | 13.755 | 8 | −153.26899 |  | 0.0191 |
| VASP | r2scan+rvv10 (spin) | 500 | K4Mn2F12 | 13.755 | 8 | −153.26845 |  | 0.0199 |
| VASP | r2scan+rvv10 (spin) | 500 | K8Mn4F24 | 13.755 | 10 | −306.55603 |  | 0.0186 |
| VASP | r2scan+rvv10 (spin) | 600 | K4Mn2F12 | 13.755 | 18 | −153.27804 | 0.128 | 0.0040 |
| VASP | r2scan+rvv10 (spin) | 500 | K1Zn1F3 | 13.207 | 10 | −39.43371 |  | 0.0000 |
| VASP | r2scan+rvv10 | 600 | K1Zn1F3 | 13.108 | 8 | −39.42547 | −0.063 | 0.0000 |
| VASP | r2scan+rvv10 | 600 | K1Zn1F3 | 13.108 | 28 | −39.42582 | −0.052 | 0.0000 |
| VASP | r2scan+rvv10 (spin) | 500 | Cu1Pt1 | 13.589 | 28 | −61.91370 |  | 0.0000 |
| VASP | r2scan+rvv10 (spin) | 600 | Cu1Pt1 | 13.459 | 98 | −61.96180 | 0.083 | 0.0000 |
| VASP | r2scan+rvv10 (spin) | 600 | Cu1Pt1 | 13.455 | 98 | −61.96180 | 0.158 | 0.0000 |
| VASP | r2scan+rvv10 (spin) | 500 | Cu1Pt1 | 13.459 | 144 | −61.96965 |  | 0.0000 |
| VASP | r2scan+rvv10 | 500 | Cu1Pt1 | 13.459 | 144 | −61.96965 |  | 0.0000 |
| VASP | r2scan+rvv10 | 600 | Cu1Pt1 | 13.459 | 396 | −61.96697 | 0.152 | 0.0000 |
| VASP | r2scan+rvv10 (spin) | 500 | K2Co1F4 | 15.132 | 12 | −60.29991 |  | 0.2073 |
| VASP | r2scan+rvv10 (spin) | 600 | K2Co1F4 | 14.940 | 14 | −60.34213 | 0.013 | 0.0020 |
| VASP | r2scan+rvv10 | 500 | K2Co1F4 | 14.940 | 20 | −59.16755 |  | 0.7510 |
| VASP | r2scan+rvv10 (spin) | 500 | K2Co1F4 | 14.940 | 20 | −60.31140 |  | 0.0092 |
| VASP | r2scan+rvv10 (spin) | 500 | K4Co2F8 | 14.940 | 22 | −121.45275 |  | 0.0556 |
| VASP | r2scan+rvv10 (spin) | 500 | K2Co1F4 | 14.940 | 22 | −60.30875 |  | 0.0100 |
| VASP | r2scan+rvv10 (spin) | 500 | K4Co2F8 | 14.940 | 15 | −120.58640 |  | 0.0040 |
| VASP | r2scan+rvv10 (spin) | 500 | K2Co1F4 | 14.940 | 21 | −60.30944 |  | 0.0099 |
| VASP | r2scan+rvv10 (spin) | 500 | K4Co2F8 | 14.940 | 31 | −121.16194 |  | 0.0460 |
| VASP | r2scan+rvv10 (spin) | 500 | K2Co1F4 | 14.940 | 30 | −60.31230 |  | 0.0112 |
| VASP | r2scan+rvv10 (spin) | 500 | K2Co1F4 | 14.938 | 27 | −60.56951 |  | 0.0414 |
| VASP | r2scan+rvv10 (spin) | 500 | K2Co1F4 | 14.940 | 18 | −60.31313 |  | 0.0109 |
| VASP | r2scan+rvv10 (spin) | 500 | K2Co1F4 | 14.938 | 27 | −60.30744 |  | 0.0742 |
| VASP | r2scan+rvv10 (spin) | 500 | K4Co2F8 | 14.938 | 24 | −121.28055 |  | 0.0378 |
| VASP | r2scan+rvv10 (spin) | 500 | K2Co1F4 | 14.940 | 21 | −60.30915 |  | 0.0088 |
| VASP | r2scan+rvv10 (spin) | 500 | K4Co2F8 | 14.938 | 20 | −121.44203 |  | 0.1160 |
| VASP | r2scan+rvv10 (spin) | 600 | K4Co2F8 | 14.940 | 27 | −121.49045 | 0.404 | 0.0504 |
| VASP | r2scan+rvv10 (spin) | 500 | K6Cu4F14 | 14.187 | 8 | −190.92477 |  | 0.2551 |
| VASP | r2scan+rvv10 (spin) | 600 | K6Cu4F14 | 14.197 | 8 | −190.88499 | −0.142 | 0.0327 |
| VASP | r2scan+rvv10 (spin) | 600 | K6Cu4F14 | 14.197 | 28 | −190.88511 | −0.059 | 0.0314 |
| VASP | r2scan+rvv10 | 500 | K6Cu4F14 | 14.197 | 12 | −189.67951 |  | 0.2364 |
| VASP | r2scan+rvv10 (spin) | 500 | K6Cu4F14 | 14.197 | 12 | −190.98198 |  | 0.0162 |
| VASP | r2scan+rvv10 (spin) | 500 | K6Cu4F14 | 14.197 | 12 | −190.95340 |  | 0.1527 |
| VASP | r2scan+rvv10 (spin) | 500 | K6Cu4F14 | 14.197 | 12 | −191.09086 |  | 0.0401 |
| VASP | r2scan+rvv10 (spin) | 600 | K6Cu4F14 | 14.197 | 18 | −190.99328 | −0.187 | 0.0578 |
| VASP | r2scan+rvv10 (spin) | 500 | K3Zn2F7 | 14.397 | 6 | −95.85639 |  | 0.0320 |
| VASP | r2scan+rvv10 | 600 | K3Zn2F7 | 14.200 | 6 | −95.83387 | 0.046 | 0.0055 |
| VASP | r2scan+rvv10 | 600 | K3Zn2F7 | 14.200 | 21 | −95.83421 | 0.001 | 0.0059 |
| VASP | r2scan+rvv10 (spin) | 500 | Co2F4 | 11.497 | 15 | −52.60807 |  | 0.0046 |
| VASP | r2scan+rvv10 (spin) | 600 | Co2F4 | 11.430 | 12 | −52.65727 | 0.070 | 0.0014 |
| VASP | r2scan+rvv10 | 500 | Co2F4 | 11.430 | 15 | −49.04604 |  | 0.0467 |
| VASP | r2scan+rvv10 (spin) | 500 | Co2F4 | 11.430 | 15 | −52.60680 |  | 0.0091 |
| VASP | r2scan+rvv10 (spin) | 500 | Co2F4 | 11.430 | 15 | −52.63915 |  | 0.0025 |
| VASP | r2scan+rvv10 (spin) | 500 | Co4F8 | 11.430 | 9 | −105.24031 |  | 0.0592 |
| VASP | r2scan+rvv10 (spin) | 500 | Co4F8 | 11.430 | 14 | −104.98935 |  | 0.1536 |
| VASP | r2scan+rvv10 (spin) | 500 | Co2F4 | 11.430 | 16 | −52.60465 |  | 0.0093 |
| VASP | r2scan+rvv10 (spin) | 500 | Co4F8 | 11.430 | 9 | −105.25382 |  | 0.1034 |
| VASP | r2scan+rvv10 (spin) | 500 | Co4F8 | 11.430 | 15 | −105.25309 |  | 0.0434 |
| VASP | r2scan+rvv10 (spin) | 600 | Co2F4 | 11.430 | 42 | −52.68891 | −0.208 | 0.0103 |
| VASP | r2scan+rvv10 (spin) | 500 | Zn2Co2F8 | 11.517 | 14 | −96.50317 |  | 0.0851 |
| VASP | r2scan+rvv10 (spin) | 600 | Zn2Co2F8 | 11.445 | 10 | −96.54655 | 0.027 | 0.0064 |
| VASP | r2scan+rvv10 | 500 | Zn2Co2F8 | 11.445 | 14 | −92.56221 |  | 0.6542 |
| VASP | r2scan+rvv10 (spin) | 500 | Zn2Co2F8 | 11.445 | 14 | −96.51153 |  | 0.0077 |
| VASP | r2scan+rvv10 (spin) | 500 | Zn2Co2F8 | 11.445 | 14 | −96.52742 |  | 0.0375 |
| VASP | r2scan+rvv10 (spin) | 500 | Zn4Co4F16 | 11.445 | 8 | −193.02684 |  | 0.0097 |
| VASP | r2scan+rvv10 (spin) | 500 | Zn2Co2F8 | 11.445 | 16 | −96.50998 |  | 0.0068 |
| VASP | r2scan+rvv10 (spin) | 500 | Zn4Co4F16 | 11.445 | 8 | −193.05983 |  | 0.0418 |
| VASP | r2scan+rvv10 (spin) | 600 | Zn2Co2F8 | 11.445 | 48 | −96.56232 | −0.077 | 0.0357 |
| VASP | r2scan+rvv10 (spin) | 500 | K2Pt1F6 | 14.621 | 12 | −105.93119 |  | 0.0475 |
| VASP | r2scan+rvv10 | 600 | K2Pt1F6 | 14.135 | 10 | −105.92970 | 0.087 | 0.0088 |
| VASP | r2scan+rvv10 | 600 | K2Pt1F6 | 14.135 | 27 | −105.92934 | 0.063 | 0.0089 |
| VASP | r2scan+rvv10 (spin) | 500 | Cu1Pt3 | 14.472 | 21 | −164.24771 |  | 0.0000 |
| VASP | r2scan+rvv10 | 600 | Cu1Pt3 | 14.317 | 30 | −164.24999 | −0.086 | 0.0000 |
| VASP | r2scan+rvv10 (spin) | 500 | Cu1Pt3 | 14.317 | 74 | −164.25405 |  | 0.0000 |
| VASP | r2scan+rvv10 | 500 | Cu1Pt3 | 14.317 | 74 | −164.25406 |  | 0.0000 |
| VASP | r2scan+rvv10 | 600 | Cu1Pt3 | 14.317 | 336 | −164.26111 | 0.138 | 0.0000 |
| VASP | r2scan+rvv10 | 600 | Cu1Pt3 | 14.327 | 336 | −164.26664 | −0.020 | 0.0000 |
| VASP | r2scan+rvv10 (spin) | 500 | Cu3Pt5 | 14.056 | 10 | −288.04410 |  | 0.0000 |
| VASP | r2scan+rvv10 | 600 | Cu3Pt5 | 13.916 | 13 | −287.96632 | 0.230 | 0.0000 |
| VASP | r2scan+rvv10 (spin) | 500 | Cu3Pt5 | 13.916 | 32 | −288.15340 |  | 0.0000 |
| VASP | r2scan+rvv10 | 500 | Cu3Pt5 | 13.916 | 32 | −288.15340 |  | 0.0000 |
| VASP | r2scan+rvv10 | 600 | Cu3Pt5 | 13.916 | 49 | −288.22787 | 0.018 | 0.0000 |
| VASP | r2scan+rvv10 (spin) | 500 | K4Co4F12 | 13.140 | 12 | −174.77945 |  | 0.0769 |
| VASP | r2scan+rvv10 (spin) | 600 | K4Co4F12 | 13.014 | 7 | −173.49897 | 0.006 | 0.0027 |
| VASP | r2scan+rvv10 (spin) | 600 | K4Co4F12 | 13.004 | 12 | −173.44793 | 0.083 | 0.0034 |
| VASP | r2scan+rvv10 | 500 | K4Co4F12 | 13.004 | 18 | −168.67828 |  | 0.0060 |
| VASP | r2scan+rvv10 (spin) | 500 | K4Co4F12 | 13.004 | 18 | −173.38730 |  | 0.0034 |
| VASP | r2scan+rvv10 (spin) | 500 | K4Co4F12 | 13.004 | 18 | −174.97226 |  | 0.0704 |
| VASP | r2scan+rvv10 (spin) | 500 | K4Co4F12 | 13.004 | 18 | −174.82535 |  | 0.0684 |
| VASP | r2scan+rvv10 (spin) | 500 | K4Co4F12 | 13.004 | 18 | −173.54355 |  | 0.0034 |
| VASP | r2scan+rvv10 (spin) | 500 | K8Co8F24 | 13.004 | 12 | −349.68101 |  | 0.0810 |
| VASP | r2scan+rvv10 (spin) | 500 | K8Co8F24 | 13.004 | 16 | −346.63386 |  | 0.2040 |
| VASP | r2scan+rvv10 (spin) | 500 | K4Co4F12 | 13.004 | 20 | −173.38175 |  | 0.0051 |
| VASP | r2scan+rvv10 (spin) | 600 | K4Co4F12 | 13.114 | 7 | −175.10827 | 0.002 | 0.0023 |
| VASP | r2scan+rvv10 (spin) | 500 | K4Cu2F8 | 15.046 | 12 | −112.48422 |  | 0.3058 |
| VASP | r2scan+rvv10 (spin) | 600 | K4Cu2F8 | 15.042 | 7 | −112.45136 | 0.131 | 0.0087 |
| VASP | r2scan+rvv10 | 500 | K4Cu2F8 | 15.042 | 8 | −111.46213 |  | 0.4141 |
| VASP | r2scan+rvv10 (spin) | 500 | K4Cu2F8 | 15.042 | 8 | −112.51325 |  | 0.0425 |
| VASP | r2scan+rvv10 (spin) | 500 | K4Cu2F8 | 15.042 | 8 | −112.45120 |  | 0.0573 |
| VASP | r2scan+rvv10 (spin) | 500 | K8Cu4F16 | 15.042 | 6 | −225.03874 |  | 0.0647 |
| VASP | r2scan+rvv10 (spin) | 500 | K4Cu2F8 | 15.042 | 8 | −112.51159 |  | 0.0445 |
| VASP | r2scan+rvv10 (spin) | 500 | K8Cu4F16 | 15.042 | 10 | −224.90932 |  | 0.0855 |
| VASP | r2scan+rvv10 (spin) | 500 | K4Cu2F8 | 15.042 | 12 | −112.51167 |  | 0.0464 |
| VASP | r2scan+rvv10 (spin) | 600 | K4Cu2F8 | 15.042 | 24 | −112.45822 | 0.161 | 0.0262 |
| VASP | r2scan+rvv10 (spin) | 500 | K4Mn2F10 | 14.876 | 12 | −141.77386 |  | 0.0979 |
| VASP | r2scan+rvv10 (spin) | 600 | K4Mn2F10 | 14.548 | 7 | −141.81385 | 0.056 | 0.0254 |
| VASP | r2scan+rvv10 (spin) | 500 | K4Mn2F10 | 14.548 | 9 | −141.68841 |  | 0.1569 |
| VASP | r2scan+rvv10 (spin) | 500 | K4Mn2F10 | 14.548 | 9 | −141.80440 |  | 0.0460 |
| VASP | r2scan+rvv10 (spin) | 500 | K8Mn4F20 | 14.548 | 6 | −283.62982 |  | 0.0393 |
| VASP | r2scan+rvv10 (spin) | 500 | K4Mn2F10 | 14.548 | 12 | −141.80721 |  | 0.0436 |
| VASP | r2scan+rvv10 (spin) | 500 | K8Mn4F20 | 14.548 | 6 | −283.63414 |  | 0.0527 |
| VASP | r2scan+rvv10 (spin) | 600 | K4Mn2F10 | 14.548 | 36 | −141.81365 | 0.094 | 0.0273 |
| VASP | r2scan+rvv10 (spin) | 500 | K4Zn3F10 | 14.042 | 6 | −135.28574 |  | 0.0399 |
| VASP | r2scan+rvv10 | 600 | K4Zn3F10 | 13.867 | 6 | −135.26340 | 0.023 | 0.0062 |
| VASP | r2scan+rvv10 | 600 | K4Zn3F10 | 13.867 | 15 | −135.26217 | 0.025 | 0.0049 |
| VASP | r2scan+rvv10 (spin) | 500 | Co4Cu2F12 | 11.255 | 9 | −147.72030 |  | 0.8545 |
| VASP | r2scan+rvv10 (spin) | 600 | Co4Cu2F12 | 11.255 | 12 | −148.59951 | 0.186 | 0.0096 |
| VASP | r2scan+rvv10 (spin) | 600 | Co4Cu2F12 | 11.255 | 24 | −148.60017 | −0.044 | 0.0199 |
| VASP | r2scan+rvv10 | 500 | Co4Cu2F12 | 11.255 | 12 | −141.83431 |  | 1.5724 |
| VASP | r2scan+rvv10 (spin) | 500 | Co4Cu2F12 | 11.255 | 12 | −147.65944 |  | 0.7489 |
| VASP | r2scan+rvv10 (spin) | 500 | Co4Cu2F12 | 11.255 | 12 | −148.49893 |  | 0.0204 |
| VASP | r2scan+rvv10 (spin) | 500 | Co4Cu2F12 | 11.255 | 12 | −148.55187 |  | 0.1085 |
| VASP | r2scan+rvv10 (spin) | 500 | Co4Cu2F12 | 11.255 | 12 | −148.51847 |  | 0.1147 |
| VASP | r2scan+rvv10 (spin) | 500 | Co8Cu4F24 | 11.255 | 16 | −297.09539 |  | 0.0884 |
| VASP | r2scan+rvv10 (spin) | 500 | Co4Cu2F12 | 11.255 | 15 | −148.49801 |  | 0.0214 |
| VASP | r2scan+rvv10 (spin) | 500 | Co8Cu4F24 | 11.255 | 14 | −297.09215 |  | 0.1408 |
| VASP | r2scan+rvv10 (spin) | 600 | Co4Cu2F12 | 11.237 | 9 | −148.65645 | 0.035 | 0.0043 |
| VASP | r2scan+rvv10 (spin) | 600 | Co8Cu4F24 | 11.240 | 8 | −297.28290 | 0.015 | 0.0291 |
| VASP | r2scan+rvv10 (spin) | 600 | Co4Cu2F12 | 11.237 | 24 | −148.65667 | 0.023 | 0.0038 |
| VASP | r2scan+rvv10 (spin) | 600 | Co8Cu4F24 | 11.240 | 18 | −297.28108 | −0.021 | 0.0282 |
| VASP | r2scan+rvv10 (spin) | 500 | K2Cu2F6 | 12.919 | 12 | −78.43116 |  | 0.1757 |
| VASP | r2scan+rvv10 (spin) | 600 | K2Cu2F6 | 12.954 | 12 | −78.40116 | −0.073 | 0.0184 |
| VASP | r2scan+rvv10 (spin) | 600 | K2Cu2F6 | 12.954 | 33 | −78.40065 | 0.087 | 0.0214 |
| VASP | r2scan+rvv10 | 500 | K2Cu2F6 | 12.954 | 15 | −77.98191 |  | 0.2323 |
| VASP | r2scan+rvv10 (spin) | 500 | K2Cu2F6 | 12.954 | 15 | −78.43972 |  | 0.0066 |
| VASP | r2scan+rvv10 (spin) | 500 | K2Cu2F6 | 12.954 | 15 | −78.41065 |  | 0.0853 |
| VASP | r2scan+rvv10 (spin) | 500 | K4Cu4F12 | 12.954 | 9 | −157.06670 |  | 0.0416 |
| VASP | r2scan+rvv10 (spin) | 500 | K4Cu4F12 | 12.954 | 9 | −156.96076 |  | 0.1629 |
| VASP | r2scan+rvv10 (spin) | 500 | K4Cu4F12 | 12.954 | 11 | −156.99395 |  | 0.1782 |
| VASP | r2scan+rvv10 (spin) | 500 | K2Cu2F6 | 12.954 | 16 | −78.43826 |  | 0.0027 |
| VASP | r2scan+rvv10 (spin) | 600 | K4Cu4F12 | 12.954 | 16 | −156.98370 | −0.227 | 0.0655 |
| VASP | r2scan+rvv10 (spin) | 500 | K2Zn2F6 | 13.217 | 13 | −78.87913 |  | 0.0115 |
| VASP | r2scan+rvv10 | 600 | K2Zn2F6 | 13.086 | 8 | −78.85438 | 0.080 | 0.0015 |
| VASP | r2scan+rvv10 | 600 | K2Zn2F6 | 13.086 | 33 | −78.85468 | 0.075 | 0.0014 |
| VASP | r2scan+rvv10 (spin) | 500 | Zn2F4 | 11.515 | 15 | −43.90478 |  | 0.0088 |
| VASP | r2scan+rvv10 | 600 | Zn2F4 | 11.451 | 12 | −43.88317 | −0.113 | 0.0015 |
| VASP | r2scan+rvv10 | 600 | Zn2F4 | 11.451 | 42 | −43.88317 | −0.103 | 0.0016 |
| VASP | r2scan+rvv10 (spin) | 500 | K2Co2F8 | 14.068 | 12 | −96.30228 |  | 0.8856 |
| VASP | r2scan+rvv10 (spin) | 600 | K2Co2F8 | 14.426 | 17 | −97.18456 | 0.071 | 0.0085 |
| VASP | r2scan+rvv10 (spin) | 600 | K2Co2F8 | 14.426 | 35 | −97.18533 | −0.035 | 0.0089 |
| VASP | r2scan+rvv10 | 500 | K2Co2F8 | 14.426 | 17 | −95.50206 |  | 0.4569 |
| VASP | r2scan+rvv10 (spin) | 500 | K2Co2F8 | 14.426 | 17 | −97.13289 |  | 0.0419 |
| VASP | r2scan+rvv10 (spin) | 500 | K2Co2F8 | 14.426 | 17 | −97.26294 |  | 0.0895 |
| VASP | r2scan+rvv10 (spin) | 500 | K4Co4F16 | 14.426 | 11 | −194.58042 |  | 0.0484 |
| VASP | r2scan+rvv10 (spin) | 500 | K4Co4F16 | 14.426 | 11 | −194.83297 |  | 0.0902 |
| VASP | r2scan+rvv10 (spin) | 500 | K4Co4F16 | 14.426 | 12 | −194.50129 |  | 0.1019 |
| VASP | r2scan+rvv10 (spin) | 500 | K4Co4F16 | 14.426 | 11 | −194.67358 |  | 0.0992 |
| VASP | r2scan+rvv10 (spin) | 600 | K4Co4F16 | 14.426 | 22 | −194.94014 | −0.696 | 0.0972 |
| VASP | r2scan+rvv10 (spin) | 500 | K4Cu4F12 | 12.931 | 10 | −156.86670 |  | 0.1690 |
| VASP | r2scan+rvv10 (spin) | 600 | K4Cu4F12 | 12.978 | 12 | −156.79989 | −0.108 | 0.0151 |
| VASP | r2scan+rvv10 (spin) | 600 | K4Cu4F12 | 12.978 | 35 | −156.79884 | −0.040 | 0.0185 |
| VASP | r2scan+rvv10 | 500 | K4Cu4F12 | 12.978 | 12 | −155.96136 |  | 0.2287 |
| VASP | r2scan+rvv10 (spin) | 500 | K4Cu4F12 | 12.978 | 12 | −156.88221 |  | 0.0081 |
| VASP | r2scan+rvv10 (spin) | 500 | K4Cu4F12 | 12.978 | 12 | −156.96195 |  | 0.1571 |
| VASP | r2scan+rvv10 (spin) | 500 | K4Cu4F12 | 12.978 | 12 | −157.06653 |  | 0.0376 |
| VASP | r2scan+rvv10 (spin) | 500 | K8Cu8F24 | 12.978 | 10 | −313.96897 |  | 0.1705 |
| VASP | r2scan+rvv10 (spin) | 500 | K4Cu4F12 | 12.978 | 14 | −156.88326 |  | 0.0052 |
| VASP | r2scan+rvv10 (spin) | 600 | K4Cu4F12 | 12.988 | 8 | −156.99597 | −0.058 | 0.0060 |
| VASP | r2scan+rvv10 (spin) | 500 | Co1Cu1F4 | 11.244 | 19 | −47.60494 |  | 0.8322 |
| VASP | r2scan+rvv10 (spin) | 600 | Co1Cu1F4 | 11.183 | 33 | −47.95025 | 0.040 | 0.0332 |
| VASP | r2scan+rvv10 | 500 | Co1Cu1F4 | 11.183 | 45 | −46.21726 |  | 1.5797 |
| VASP | r2scan+rvv10 (spin) | 500 | Co1Cu1F4 | 11.183 | 45 | −47.55370 |  | 0.8141 |
| VASP | r2scan+rvv10 (spin) | 500 | Co1Cu1F4 | 11.183 | 45 | −47.97194 |  | 0.0870 |
| VASP | r2scan+rvv10 (spin) | 500 | Co2Cu2F8 | 11.183 | 32 | −95.05067 |  | 0.7926 |
| VASP | r2scan+rvv10 (spin) | 500 | Co1Cu1F4 | 11.183 | 46 | −47.55450 |  | 0.8077 |
| VASP | r2scan+rvv10 (spin) | 500 | Co2Cu2F8 | 11.183 | 32 | −94.47603 |  | 0.8060 |
| VASP | r2scan+rvv10 (spin) | 500 | Co2Cu2F8 | 11.183 | 27 | −95.90260 |  | 0.1279 |
| VASP | r2scan+rvv10 (spin) | 500 | Co2Cu2F8 | 11.183 | 50 | −95.26147 |  | 0.7136 |
| VASP | r2scan+rvv10 (spin) | 600 | Co1Cu1F4 | 11.166 | 19 | −47.98521 | 0.016 | 0.0049 |
| VASP | r2scan+rvv10 (spin) | 600 | Co1Cu1F4 | 11.165 | 33 | −47.98493 | 0.059 | 0.0010 |
| VASP | r2scan+rvv10 (spin) | 600 | Co2Cu2F8 | 11.211 | 12 | −95.21919 | 0.147 | 0.0083 |
| VASP | r2scan+rvv10 (spin) | 600 | Co2Cu2F8 | 11.231 | 18 | −95.22327 | −0.019 | 0.0109 |
| VASP | r2scan+rvv10 (spin) | 600 | Co1Cu1F4 | 11.165 | 124 | −47.98477 | 0.005 | 0.0022 |
| VASP | r2scan+rvv10 (spin) | 500 | K4Co3F12 | 13.107 | 5 | −157.10221 |  | 1.3893 |
| VASP | r2scan+rvv10 (spin) | 600 | K4Co3F12 | 13.300 | 8 | −158.11682 | −0.018 | 0.0161 |
| VASP | r2scan+rvv10 | 500 | K4Co3F12 | 13.300 | 10 | −155.74946 |  | 1.0799 |
| VASP | r2scan+rvv10 (spin) | 500 | K4Co3F12 | 13.300 | 10 | −157.82002 |  | 0.2201 |
| VASP | r2scan+rvv10 (spin) | 500 | K4Co3F12 | 13.300 | 10 | −157.86551 |  | 0.0968 |
| VASP | r2scan+rvv10 (spin) | 500 | K8Co6F24 | 13.300 | 8 | −315.63973 |  | 0.1764 |
| VASP | r2scan+rvv10 (spin) | 500 | K4Co3F12 | 13.300 | 16 | −157.82242 |  | 0.2276 |
| VASP | r2scan+rvv10 (spin) | 500 | K8Co6F24 | 13.300 | 13 | −317.02503 |  | 0.7362 |
| VASP | r2scan+rvv10 (spin) | 500 | K4Co3F12 | 13.298 | 14 | −158.25582 |  | 0.6250 |
| VASP | r2scan+rvv10 (spin) | 500 | K4Co3F12 | 13.300 | 8 | −157.80833 |  | 0.2154 |
| VASP | r2scan+rvv10 (spin) | 500 | K4Co3F12 | 13.298 | 14 | −158.36284 |  | 0.5762 |
| VASP | r2scan+rvv10 (spin) | 500 | K4Co3F12 | 13.298 | 14 | −158.42316 |  | 0.7279 |
| VASP | r2scan+rvv10 (spin) | 500 | K4Co3F12 | 13.298 | 14 | −158.46878 |  | 0.6264 |
| VASP | r2scan+rvv10 (spin) | 600 | K8Co6F24 | 13.264 | 6 | −317.49256 | −0.002 | 0.0109 |
| VASP | r2scan+rvv10 (spin) | 600 | K8Co6F24 | 13.264 | 18 | −315.74930 | −0.291 | 0.5221 |
| VASP | r2scan+rvv10 (spin) | 600 | K8Co6F24 | 13.264 | 33 | −317.49327 | −0.073 | 0.0093 |
